# A molecule's splitting by DFT for F1-1: Rb2Sr2AsN

Its self-consistent runs, the preliminary ones and those for corrections included. Energies and band edges depend on the cutoff and k-points, and different programs and functionals share no zero. A gap that is reported also takes in k-points off these meshes
| Program | Functional | Cutoff (eV) | Cell | Å³/atom | k-points | Energy (eV) | Band edges on its mesh (eV) | Pressure (GPa) | Largest force (eV/Å) |
| --- | --- | --- | --- | --- | --- | --- | --- | --- | --- |
| Our DFT code | r2scan | 500 | Rb16Sr16As8N8 | 40.434 | 4 | −151356.28826 |  | 0.302 | 0.0882 |
| Our DFT code | r2scan | 500 | Rb16Sr16As8N8 | 40.434 | 11 | −151356.35637 |  | 0.234 | 0.0011 |
| Our DFT code | r2scan | 500 | Rb16Sr16As8N8 | 40.434 | 31 | −151356.36265 |  | 0.234 | 0.0083 |
| Our DFT code | r2scan | 500 | Rb16As8Sr16N8 | 71.419 | 8 | −151354.55313 |  | 0.075 | 0.1196 |
| Our DFT code | r2scan | 500 | O1H2 | 650.000 | 1 | −600.36901 | −7.5530 −0.3188 | −0.000 | 0.0027 |
| Our DFT code | r2scan | 500 | Rb16As8Sr16N8O1H2 | 67.217 | 6 | −151954.67542 |  | 0.068 | 0.2227 |
| Our DFT code | r2scan | 500 | Rb16As8Sr16N8 | 71.419 | 6 | −151354.49063 |  | 0.075 | 0.1579 |
| Our DFT code | r2scan | 500 | Rb16As8Sr16N8O1H2 | 67.217 | 6 | −151954.65931 |  | 0.061 | 0.2166 |
| Our DFT code | r2scan | 500 | Rb16As8Sr16N8O1H2 | 67.217 | 6 | −151954.66722 |  | 0.059 | 0.2279 |
| Our DFT code | r2scan | 500 | Rb16As8Sr16N8O1H2 | 67.217 | 6 | −151954.63359 |  | 0.061 | 0.2172 |
| Our DFT code | r2scan | 500 | Rb16As8Sr16N8O1H2 | 67.217 | 6 | −151954.67309 |  | 0.056 | 0.2137 |
| Our DFT code | r2scan | 500 | Rb16As8Sr16N8O1H2 | 67.217 | 6 | −151954.61233 |  | 0.062 | 0.2398 |
| Our DFT code | r2scan | 500 | Rb16As8Sr16N8O1H2 | 67.217 | 6 | −151954.68748 |  | 0.061 | 0.1607 |
| Our DFT code | r2scan | 500 | Rb16As8Sr16N8O1H2 | 67.217 | 6 | −151954.68761 |  | 0.065 | 0.1324 |
| Our DFT code | r2scan | 500 | Rb16As8Sr16N8O1H2 | 67.217 | 6 | −151954.68798 |  | 0.063 | 0.1321 |
| Our DFT code | r2scan | 500 | Rb16As8Sr16N8O1H2 | 67.217 | 6 | −151954.79085 |  | 0.062 | 0.9143 |
| Our DFT code | r2scan | 500 | Rb16As8Sr16N8O1H2 | 67.217 | 6 | −151954.68759 |  | 0.049 | 0.1321 |
| Our DFT code | r2scan | 500 | Rb16As8Sr16N8O1H2 | 67.217 | 6 | −151954.68953 |  | 0.049 | 0.1372 |
| Our DFT code | r2scan | 500 | Rb16As8Sr16N8O1H2 | 67.217 | 6 | −151954.78907 |  | 0.042 | 0.9710 |
| Our DFT code | r2scan | 500 | Rb16As8Sr16N8O1H2 | 67.217 | 6 | −151954.68253 |  | 0.055 | 0.1407 |
| Our DFT code | r2scan | 500 | Rb16As8Sr16N8O1H2 | 67.217 | 6 | −151954.68856 |  | 0.053 | 0.1430 |
| Our DFT code | r2scan | 500 | Rb16As8Sr16N8O1H2 | 67.217 | 6 | −151954.79200 |  | 0.050 | 0.9325 |
| Our DFT code | r2scan | 500 | Rb16As8Sr16N8O1H2 | 67.217 | 6 | −151954.67455 |  | 0.056 | 0.1303 |
| Our DFT code | r2scan | 500 | Rb16As8Sr16N8O1H2 | 67.217 | 6 | −151954.67505 |  | 0.057 | 0.1307 |
| Our DFT code | r2scan | 500 | Rb16As8Sr16N8O1H2 | 67.217 | 6 | −151954.77773 |  | 0.056 | 0.9114 |
| Our DFT code | r2scan | 500 | Rb16As8Sr16N8O1H2 | 67.217 | 6 | −151954.89537 |  | 0.068 | 0.2372 |
| Our DFT code | r2scan | 500 | Rb16As8Sr16N8O1H2 | 67.217 | 6 | −151954.92510 |  | 0.052 | 0.2399 |
| Our DFT code | r2scan | 500 | Rb16As8Sr16N8O1H2 | 67.217 | 6 | −151954.95685 |  | 0.064 | 0.2582 |
| Our DFT code | r2scan | 500 | Rb16As8Sr16N8O1H2 | 67.217 | 6 | −151955.01657 |  | 0.043 | 0.2417 |
| Our DFT code | r2scan | 500 | Rb16As8Sr16N8O1H2 | 67.217 | 6 | −151955.09207 |  | 0.048 | 0.2320 |
| Our DFT code | r2scan | 500 | Rb16As8Sr16N8O1H2 | 67.217 | 6 | −151955.15033 |  | 0.057 | 0.1924 |
| Our DFT code | r2scan | 500 | Rb16As8Sr16N8O1H2 | 67.217 | 6 | −151955.17341 |  | 0.063 | 0.1856 |
| Our DFT code | r2scan | 500 | Rb16As8Sr16N8O1H2 | 67.217 | 6 | −151955.19449 |  | 0.067 | 0.1744 |
| Our DFT code | r2scan | 500 | Rb16As8Sr16N8O1H2 | 67.217 | 6 | −151955.21688 |  | 0.061 | 0.2043 |
| Our DFT code | r2scan | 500 | Rb16As8Sr16N8O1H2 | 67.217 | 6 | −151955.26388 |  | 0.056 | 0.1963 |
| Our DFT code | r2scan | 500 | Rb16As8Sr16N8O1H2 | 67.217 | 6 | −151955.31769 |  | 0.055 | 0.1495 |
| Our DFT code | r2scan | 500 | Rb16As8Sr16N8O1H2 | 67.217 | 6 | −151955.33714 |  | 0.060 | 0.1491 |
| Our DFT code | r2scan | 500 | Rb16As8Sr16N8O1H2 | 67.217 | 6 | −151955.32298 |  | 0.075 | 0.1487 |
| Our DFT code | r2scan | 500 | Rb16As8Sr16N8O1H2 | 67.217 | 6 | −151955.30649 |  | 0.082 | 0.1473 |
| Our DFT code | r2scan | 500 | Rb16As8Sr16N8O1H2 | 67.217 | 6 | −151955.39182 |  | 0.067 | 0.1439 |
| Our DFT code | r2scan | 500 | Rb16As8Sr16N8O1H2 | 67.217 | 6 | −151955.34167 |  | 0.078 | 0.1607 |
| Our DFT code | r2scan | 500 | Rb16As8Sr16N8O1H2 | 67.217 | 6 | −151955.38382 |  | 0.066 | 0.1525 |
| Our DFT code | r2scan | 500 | Rb16As8Sr16N8O1H2 | 67.217 | 6 | −151955.38447 |  | 0.064 | 0.1358 |
| Our DFT code | r2scan | 500 | Rb16As8Sr16N8O1H2 | 67.217 | 6 | −151955.30694 |  | 0.082 | 0.1474 |
| Our DFT code | r2scan | 500 | Rb16As8Sr16N8O1H2 | 67.217 | 6 | −151955.40227 |  | 0.077 | 0.1455 |
| Our DFT code | r2scan | 500 | Rb16As8Sr16N8O1H2 | 67.217 | 6 | −151955.39358 |  | 0.074 | 0.1409 |
| Our DFT code | r2scan | 500 | Rb16As8Sr16N8O1H2 | 67.217 | 6 | −151956.68245 |  | 0.041 | 0.1320 |
| Our DFT code | r2scan | 500 | Rb16As8Sr16N8O1H2 | 67.217 | 10 | −151954.71491 |  | 0.049 | 0.1343 |
| Our DFT code | r2scan | 500 | Rb16As8Sr16N8 | 71.419 | 10 | −151354.54135 |  | 0.075 | 0.1260 |
| Our DFT code | r2scan | 500 | Rb16As8Sr16N8 | 71.419 | 6 | −151354.49111 |  | 0.079 | 0.1692 |
| Our DFT code | r2scan | 500 | Rb16As8Sr16N8O1H2 | 67.217 | 10 | −151955.45279 |  | 0.076 | 0.1152 |
| Our DFT code | r2scan | 500 | Rb16As8Sr16N8O1H2 | 67.217 | 10 | −151956.70601 |  | 0.041 | 0.1237 |
